# Phonons of TaTe2 in DFT: Ta3Al5Te12N2

Calculated with VASP (r²SCAN+rVV10) and phonopy.

## The displacements

| Run | Atom | Displacement (Å) | Energy above the undisplaced cell (meV) | Restoring force over displacement (eV/Å²) | Electronic steps |
| --- | --- | --- | --- | --- | --- |
| 1 | Te 1 | 0.0000 0.0200 0.0000 | 1.28 | 7.180 | 12 |
| 2 | Te 1 | −0.0075 0.0098 −0.0157 | 1.80 | 7.905 | 12 |
| 3 | Te 1 | −0.0200 −0.0000 0.0001 | 0.83 | 7.621 | 13 |
| 4 | Te 9 | −0.0075 0.0098 −0.0157 | 1.33 | 8.116 | 12 |
| 5 | Te 9 | −0.0200 −0.0000 0.0001 | 2.23 | 7.793 | 13 |
| 6 | Te 13 | 0.0000 0.0200 0.0000 | 1.52 | 7.368 | 13 |
| 7 | Te 13 | −0.0075 0.0098 −0.0157 | 1.45 | 7.617 | 12 |
| 8 | Te 13 | −0.0200 −0.0000 0.0001 | 2.33 | 11.558 | 13 |
| 9 | Te 19 | −0.0075 0.0098 −0.0157 | 1.35 | 7.033 | 13 |
| 10 | Te 19 | −0.0200 −0.0000 0.0001 | 2.07 | 11.405 | 13 |
| 11 | Te 23 | 0.0000 0.0200 0.0000 | 1.90 | 8.921 | 12 |
| 12 | Te 23 | −0.0075 0.0098 −0.0157 | 1.08 | 6.698 | 13 |
| 13 | Te 23 | −0.0200 −0.0000 0.0001 | 1.88 | 10.545 | 12 |
| 14 | Te 31 | −0.0075 0.0098 −0.0157 | 1.59 | 8.790 | 12 |
| 15 | Te 31 | −0.0200 −0.0000 0.0001 | 1.66 | 7.533 | 13 |
| 16 | Ta 37 | 0.0000 0.0200 0.0000 | 1.60 | 9.629 | 13 |
| 17 | Ta 37 | −0.0075 0.0098 −0.0157 | 2.95 | 11.785 | 13 |
| 18 | Ta 37 | −0.0200 −0.0000 0.0001 | 3.42 | 14.488 | 12 |
| 19 | Ta 45 | −0.0075 0.0098 −0.0157 | 1.70 | 11.944 | 13 |
| 20 | Ta 45 | −0.0200 −0.0000 0.0001 | 2.35 | 13.157 | 13 |
| 21 | Ta 49 | −0.0075 0.0098 −0.0157 | 1.92 | 8.542 | 12 |
| 22 | Ta 49 | −0.0200 −0.0000 0.0001 | 2.77 | 13.787 | 13 |
| 23 | Ta 53 | −0.0075 0.0098 −0.0157 | 1.50 | 7.470 | 13 |
| 24 | Ta 53 | −0.0200 −0.0000 0.0001 | 2.72 | 13.601 | 13 |
| 25 | Te 1 | 0.0000 −0.0200 0.0000 | 1.60 | 7.172 | 13 |
| 26 | Te 1 | 0.0075 −0.0098 0.0157 | 1.36 | 7.863 | 13 |
| 27 | Te 1 | 0.0200 0.0000 −0.0001 | 2.19 | 7.399 | 12 |
| 28 | Te 9 | 0.0075 −0.0098 0.0157 | 1.94 | 8.171 | 13 |
| 29 | Te 9 | 0.0200 0.0000 −0.0001 | 0.95 | 8.038 | 13 |
| 30 | Te 13 | 0.0000 −0.0200 0.0000 | 1.44 | 7.396 | 12 |
| 31 | Te 13 | 0.0075 −0.0098 0.0157 | 1.61 | 7.637 | 13 |
| 32 | Te 13 | 0.0200 0.0000 −0.0001 | 2.40 | 12.055 | 13 |
| 33 | Te 19 | 0.0075 −0.0098 0.0157 | 1.45 | 6.984 | 12 |
| 34 | Te 19 | 0.0200 0.0000 −0.0001 | 2.59 | 11.896 | 13 |
| 35 | Te 23 | 0.0000 −0.0200 0.0000 | 1.67 | 8.922 | 13 |
| 36 | Te 23 | 0.0075 −0.0098 0.0157 | 1.61 | 6.695 | 12 |
| 37 | Te 23 | 0.0200 0.0000 −0.0001 | 2.43 | 10.956 | 12 |
| 38 | Te 31 | 0.0075 −0.0098 0.0157 | 1.93 | 8.762 | 13 |
| 39 | Te 31 | 0.0200 0.0000 −0.0001 | 1.38 | 7.638 | 13 |
| 40 | Ta 37 | 0.0000 −0.0200 0.0000 | 2.28 | 9.603 | 12 |
| 41 | Ta 37 | 0.0075 −0.0098 0.0157 | 1.80 | 11.893 | 13 |
| 42 | Ta 37 | 0.0200 0.0000 −0.0001 | 2.44 | 14.729 | 13 |
| 43 | Ta 45 | 0.0075 −0.0098 0.0157 | 3.06 | 11.769 | 13 |
| 44 | Ta 45 | 0.0200 0.0000 −0.0001 | 2.89 | 12.909 | 13 |
| 45 | Ta 49 | 0.0075 −0.0098 0.0157 | 1.49 | 8.398 | 13 |
| 46 | Ta 49 | 0.0200 0.0000 −0.0001 | 2.77 | 13.787 | 12 |
| 47 | Ta 53 | 0.0075 −0.0098 0.0157 | 1.50 | 7.468 | 13 |
| 48 | Ta 53 | 0.0200 0.0000 −0.0001 | 2.72 | 13.601 | 13 |

## The run that the report quotes

```
DAV:   7    -0.184443352765E+04    0.17000E-04   -0.36066E-03  7040   0.106E-01    0.355E-01
DAV:   8    -0.184443349979E+04    0.27866E-04   -0.91470E-04  7128   0.562E-02    0.177E-01
DAV:   9    -0.184443344484E+04    0.54952E-04   -0.44278E-04  7944   0.410E-02    0.770E-02
DAV:  10    -0.184443344083E+04    0.40087E-05   -0.13113E-04  7264   0.237E-02    0.375E-02
DAV:  11    -0.184443344261E+04   -0.17816E-05   -0.25813E-05  6648   0.109E-02    0.216E-02
DAV:  12    -0.184443344444E+04   -0.18351E-05   -0.54961E-06  5472   0.506E-03    0.107E-02
DAV:  13    -0.184443344509E+04   -0.64560E-06   -0.14887E-06  3576   0.237E-03
   1 F= -.18444334E+04 E0= -.18443990E+04  d E =-.689887E-01
```

```
  FREE ENERGIE OF THE ION-ELECTRON SYSTEM (eV)
  ---------------------------------------------------
  free  energy   TOTEN  =     -1844.43344509 eV

  energy  without entropy=    -1844.36445643  energy(sigma->0) =    -1844.39895076
 POSITION                                       TOTAL-FORCE (eV/Angst)
 -----------------------------------------------------------------------------------
     -8.55880      7.29801     -5.41512        -0.030794      0.005869      0.034232
    -16.09568     12.77486     -5.36961        -0.022998      0.006535      0.036142
     -3.15182      7.29801     -3.31090         0.031339      0.006480     -0.031637
    -10.68870     12.77486     -3.26539         0.026093      0.005875     -0.034410
     -3.15182      3.65568     -3.31090         0.075629     -0.032835     -0.026606
    -10.68870      9.13253     -3.26539         0.031130     -0.005807     -0.033811
     -8.55880      3.65568     -5.41512        -0.030827     -0.005885      0.033836
    -16.09568      9.13253     -5.36961        -0.029381     -0.006170      0.034878
    -10.75270      5.47685     -3.24788         0.026389      0.000100     -0.035274
     -3.21582     10.95369     -3.29339         0.078362      0.032913     -0.026907
    -16.03168      5.47685     -5.38712        -0.025960     -0.000100      0.038132
     -8.49479     10.95369     -5.43263        -0.025962     -0.000131      0.035744
     -2.25595      1.76611     -0.08320         0.041984     -0.005225     -0.072046
     -9.79284      7.24296     -0.03769        -0.004230     -0.002848     -0.006663
     -9.45466     12.71981     -8.64282         0.004919     -0.003126      0.006899
    -16.99155      7.24296     -8.59731         0.010146     -0.003851      0.013938
     -9.45466      9.18758     -8.64282         0.003157      0.003785      0.006834
    -16.99155     14.66442     -8.59731         0.006327      0.003342      0.007396
     -5.09161      5.47685     -6.04206        -0.010158      0.000819      0.001700
    -12.62849     10.95369     -5.99654        -0.012063      0.000302      0.002990
     -6.61900      5.47685     -2.68397         0.011632     -0.000108     -0.001856
    -14.15589     10.95369     -2.63845         0.105306     -0.055898     -0.014661
    -12.60280     14.56000     -6.01606        -0.011250     -0.007771     -0.012589
     -5.06592      9.08316     -6.06157        -0.009940     -0.008958     -0.010858
    -14.18158      3.60631     -2.61894         0.089998      0.041960      0.002731
     -6.64470      9.08316     -2.66445         0.010320     -0.007282      0.013403
    -14.18158      7.34738     -2.61894         0.012681      0.006724      0.012464
     -6.64470      1.87053     -2.66445         0.007936      0.007559      0.014126
    -12.60280      7.34738     -6.01606        -0.010822      0.007479     -0.013834
     -5.06592     12.82423     -6.06157        -0.010885      0.007251     -0.014485
     -1.97944      5.47685     -0.08090         0.002892      0.000972     -0.012161
     -9.51632     10.95369     -0.03539         0.002897      0.000146     -0.010677
     -9.73117      5.47685     -8.64512        -0.006351     -0.000758      0.011156
    -17.26806     10.95369     -8.59961        -0.001321      0.001146      0.010594
     -2.25595      9.18758     -0.08320        -0.006831      0.002232     -0.009761
     -9.79284      3.71073     -0.03769        -0.005263      0.002802     -0.006988
    -16.21422      1.76877     -2.44316        -0.265356      0.016656      0.076575
     -8.69733      7.24562     -2.48855         0.028197      0.017056      0.033218
    -10.55017     12.72246     -6.19196        -0.028783      0.017032     -0.035156
     -3.01328      7.24562     -6.23747        -0.023823      0.017706     -0.034666
    -10.55017      9.18492     -6.19196        -0.027812     -0.016775     -0.033921
     -3.01328     14.66177     -6.23747        -0.027858     -0.017031     -0.031251
    -16.23421      9.18492     -2.44304         0.005422     -0.024794      0.030952
     -8.69733      3.70808     -2.48855         0.030290     -0.015543      0.034194
    -10.59813      5.47685     -6.16657        -0.011892     -0.000274     -0.028110
     -3.06124     10.95369     -6.21208        -0.015710     -0.000625     -0.022689
    -16.18625      5.47685     -2.46843        -0.004582      0.004153      0.027085
     -8.64937     10.95369     -2.51394         0.016163     -0.001109      0.028265
     -7.53688      2.15384      0.04551         0.002564     -0.021898     -0.000615
      0.00000      7.63068      0.00000         0.001913     -0.016556      0.001427
     -7.53688      8.79986      0.04551         0.000463      0.021461      0.000743
      0.00000      3.32301      0.00000        -0.001323      0.021397      0.003849
      0.00000      0.00000      0.00000        -0.001658      0.001471      0.007651
     -7.53688      5.47685      0.04551        -0.000316      0.000135      0.000476
 -----------------------------------------------------------------------------------
    total drift:                                0.000000     -0.000155      0.000011
```

## Frequencies at the wave vectors that the supercell holds, in THz

(0.500, 0.500, 0.500): 0.59 0.65 1.01 1.27 1.60 1.67 1.87 1.92 1.94 1.95 1.99 2.03 2.06 2.08 2.11 2.20 2.30 2.30 2.36 2.37 2.45 2.54 2.55 2.60 2.66 2.78 2.95 3.09 3.10 3.12 3.15 3.21 3.22 3.24 3.36 3.44 3.46 3.47 3.59 3.83 3.88 3.93 4.03 4.04 4.09 4.10 4.14 4.21 4.21 4.26 4.29 4.30 4.31 4.35 4.45 4.47 4.50 4.59 4.63 4.73 4.80 4.83 5.06 5.08 5.12 5.16 5.18 5.27 5.34 5.50 5.50 5.54 5.64 5.77 5.90 6.33 6.41 6.47 6.49 6.67 7.02
